# Phonons of S15 in DFT: CsRbZn3AuH9

Calculated with VASP (r²SCAN+rVV10) and phonopy.

## The displacements

| Run | Atom | Displacement (Å) | Energy above the undisplaced cell (meV) | Restoring force over displacement (eV/Å²) | Electronic steps |
| --- | --- | --- | --- | --- | --- |
| 1 | H 1 | 0.0200 0.0000 −0.0000 | 1.35 | 7.572 | 17 |
| 2 | H 1 | −0.0011 0.0200 0.0001 | 2.68 | 13.806 | 17 |
| 3 | H 1 | −0.0026 −0.0008 0.0198 | 3.26 | 15.891 | 17 |
| 4 | H 2 | 0.0200 0.0000 −0.0000 | 1.53 | 8.945 | 16 |
| 5 | H 2 | −0.0011 0.0200 0.0001 | 2.93 | 17.136 | 17 |
| 6 | H 2 | −0.0026 −0.0008 0.0198 | 2.34 | 10.059 | 16 |
| 7 | H 3 | 0.0200 0.0000 −0.0000 | 2.46 | 13.127 | 15 |
| 8 | H 3 | −0.0011 0.0200 0.0001 | 2.08 | 10.184 | 17 |
| 9 | H 3 | −0.0026 −0.0008 0.0198 | 2.99 | 14.890 | 18 |
| 10 | H 4 | 0.0200 0.0000 −0.0000 | 2.11 | 8.375 | 16 |
| 11 | H 4 | −0.0011 0.0200 0.0001 | 4.02 | 17.719 | 17 |
| 12 | H 4 | −0.0026 −0.0008 0.0198 | 1.75 | 10.656 | 18 |
| 13 | H 5 | 0.0200 0.0000 −0.0000 | 1.61 | 7.108 | 16 |
| 14 | H 5 | −0.0011 0.0200 0.0001 | 2.87 | 14.047 | 19 |
| 15 | H 5 | −0.0026 −0.0008 0.0198 | 2.99 | 15.180 | 16 |
| 16 | H 6 | 0.0200 0.0000 −0.0000 | 2.77 | 13.093 | 20 |
| 17 | H 6 | −0.0011 0.0200 0.0001 | 1.92 | 9.694 | 20 |
| 18 | H 6 | −0.0026 −0.0008 0.0198 | 3.09 | 15.311 | 20 |
| 19 | H 7 | 0.0200 0.0000 −0.0000 | 0.65 | 2.672 | 17 |
| 20 | H 7 | −0.0011 0.0200 0.0001 | 2.11 | 2.997 | 18 |
| 21 | H 7 | −0.0026 −0.0008 0.0198 | 3.00 | 5.353 | 20 |
| 22 | H 8 | 0.0200 0.0000 −0.0000 | 0.90 | 2.841 | 18 |
| 23 | H 8 | −0.0011 0.0200 0.0001 | 1.75 | 4.896 | 15 |
| 24 | H 8 | −0.0026 −0.0008 0.0198 | 1.56 | 4.129 | 18 |
| 25 | H 9 | 0.0200 0.0000 −0.0000 | 1.82 | 9.484 | 18 |
| 26 | H 9 | −0.0011 0.0200 0.0001 | 0.86 | 1.363 | 16 |
| 27 | H 9 | −0.0026 −0.0008 0.0198 | 0.17 | 1.244 | 16 |
| 28 | H 10 | 0.0200 0.0000 −0.0000 | 0.22 | 2.618 | 15 |
| 29 | H 10 | −0.0011 0.0200 0.0001 | −0.94 | 3.158 | 18 |
| 30 | H 10 | −0.0026 −0.0008 0.0198 | −0.76 | 5.586 | 17 |
| 31 | H 11 | 0.0200 0.0000 −0.0000 | 0.15 | 2.794 | 15 |
| 32 | H 11 | −0.0011 0.0200 0.0001 | 0.32 | 4.649 | 20 |
| 33 | H 11 | −0.0026 −0.0008 0.0198 | 0.28 | 4.354 | 15 |
| 34 | H 12 | 0.0200 0.0000 −0.0000 | 1.99 | 9.871 | 18 |
| 35 | H 12 | −0.0011 0.0200 0.0001 | −0.41 | 1.357 | 18 |
| 36 | H 12 | −0.0026 −0.0008 0.0198 | 0.25 | 1.253 | 17 |
| 37 | H 13 | 0.0200 0.0000 −0.0000 | 0.25 | 1.215 | 16 |
| 38 | H 13 | −0.0011 0.0200 0.0001 | −0.75 | 2.403 | 18 |
| 39 | H 13 | −0.0026 −0.0008 0.0198 | 1.03 | 7.527 | 17 |
| 40 | H 14 | 0.0200 0.0000 −0.0000 | 2.09 | 11.708 | 17 |
| 41 | H 14 | −0.0011 0.0200 0.0001 | −0.05 | 0.849 | 17 |
| 42 | H 14 | −0.0026 −0.0008 0.0198 | 0.45 | 1.634 | 16 |
| 43 | H 15 | 0.0200 0.0000 −0.0000 | 2.12 | 8.686 | 16 |
| 44 | H 15 | −0.0011 0.0200 0.0001 | 0.05 | 1.331 | 16 |
| 45 | H 15 | −0.0026 −0.0008 0.0198 | 1.30 | 1.602 | 18 |
| 46 | H 16 | 0.0200 0.0000 −0.0000 | 0.22 | 1.104 | 17 |
| 47 | H 16 | −0.0011 0.0200 0.0001 | 1.86 | 2.680 | 17 |
| 48 | H 16 | −0.0026 −0.0008 0.0198 | 2.23 | 8.317 | 16 |
| 49 | H 17 | 0.0200 0.0000 −0.0000 | 2.36 | 10.774 | 16 |
| 50 | H 17 | −0.0011 0.0200 0.0001 | 0.27 | 0.845 | 19 |
| 51 | H 17 | −0.0026 −0.0008 0.0198 | 0.26 | 1.665 | 18 |
| 52 | H 18 | 0.0200 0.0000 −0.0000 | 1.41 | 9.410 | 18 |
| 53 | H 18 | −0.0011 0.0200 0.0001 | 0.35 | 1.526 | 16 |
| 54 | H 18 | −0.0026 −0.0008 0.0198 | −0.61 | 1.470 | 15 |
| 55 | H 19 | 0.0200 0.0000 −0.0000 | 1.82 | 8.801 | 16 |
| 56 | H 19 | −0.0011 0.0200 0.0001 | 3.63 | 17.085 | 18 |
| 57 | H 19 | −0.0026 −0.0008 0.0198 | 1.92 | 10.041 | 16 |
| 58 | H 20 | 0.0200 0.0000 −0.0000 | 1.61 | 8.162 | 16 |
| 59 | H 20 | −0.0011 0.0200 0.0001 | 2.89 | 13.692 | 14 |
| 60 | H 20 | −0.0026 −0.0008 0.0198 | 3.02 | 15.388 | 17 |
| 61 | H 21 | 0.0200 0.0000 −0.0000 | 2.39 | 12.879 | 16 |
| 62 | H 21 | −0.0011 0.0200 0.0001 | 1.83 | 8.924 | 17 |
| 63 | H 21 | −0.0026 −0.0008 0.0198 | 3.34 | 16.388 | 16 |
| 64 | H 22 | 0.0200 0.0000 −0.0000 | 1.53 | 7.525 | 16 |
| 65 | H 22 | −0.0011 0.0200 0.0001 | 2.60 | 13.607 | 16 |
| 66 | H 22 | −0.0026 −0.0008 0.0198 | 3.13 | 15.347 | 16 |
| 67 | H 23 | 0.0200 0.0000 −0.0000 | 1.59 | 8.421 | 17 |
| 68 | H 23 | −0.0011 0.0200 0.0001 | 3.33 | 17.709 | 18 |
| 69 | H 23 | −0.0026 −0.0008 0.0198 | 2.18 | 10.185 | 18 |
| 70 | H 24 | 0.0200 0.0000 −0.0000 | 2.80 | 12.951 | 18 |
| 71 | H 24 | −0.0011 0.0200 0.0001 | 1.68 | 8.672 | 16 |
| 72 | H 24 | −0.0026 −0.0008 0.0198 | 3.25 | 16.692 | 17 |
| 73 | H 25 | 0.0200 0.0000 −0.0000 | 0.83 | 2.666 | 17 |
| 74 | H 25 | −0.0011 0.0200 0.0001 | 2.25 | 3.172 | 19 |
| 75 | H 25 | −0.0026 −0.0008 0.0198 | 3.05 | 5.269 | 16 |
| 76 | H 26 | 0.0200 0.0000 −0.0000 | 0.98 | 2.836 | 15 |
| 77 | H 26 | −0.0011 0.0200 0.0001 | 1.66 | 5.148 | 16 |
| 78 | H 26 | −0.0026 −0.0008 0.0198 | 1.34 | 4.057 | 16 |
| 79 | H 27 | 0.0200 0.0000 −0.0000 | 1.67 | 8.859 | 19 |
| 80 | H 27 | −0.0011 0.0200 0.0001 | 0.89 | 1.277 | 16 |
| 81 | H 27 | −0.0026 −0.0008 0.0198 | 0.19 | 1.162 | 17 |
| 82 | H 28 | 0.0200 0.0000 −0.0000 | 0.56 | 2.678 | 16 |
| 83 | H 28 | −0.0011 0.0200 0.0001 | −0.97 | 3.222 | 17 |
| 84 | H 28 | −0.0026 −0.0008 0.0198 | −0.90 | 5.459 | 16 |
| 85 | H 29 | 0.0200 0.0000 −0.0000 | 0.28 | 2.874 | 16 |
| 86 | H 29 | −0.0011 0.0200 0.0001 | 0.18 | 4.789 | 15 |
| 87 | H 29 | −0.0026 −0.0008 0.0198 | 0.28 | 4.256 | 16 |
| 88 | H 30 | 0.0200 0.0000 −0.0000 | 2.12 | 9.947 | 17 |
| 89 | H 30 | −0.0011 0.0200 0.0001 | −0.22 | 1.289 | 15 |
| 90 | H 30 | −0.0026 −0.0008 0.0198 | 0.51 | 1.219 | 17 |
| 91 | H 31 | 0.0200 0.0000 −0.0000 | 0.22 | 1.108 | 15 |
| 92 | H 31 | −0.0011 0.0200 0.0001 | −0.84 | 2.229 | 19 |
| 93 | H 31 | −0.0026 −0.0008 0.0198 | 1.02 | 8.141 | 18 |
| 94 | H 32 | 0.0200 0.0000 −0.0000 | 2.19 | 11.895 | 16 |
| 95 | H 32 | −0.0011 0.0200 0.0001 | 0.09 | 0.822 | 14 |
| 96 | H 32 | −0.0026 −0.0008 0.0198 | 0.41 | 1.697 | 15 |
| 97 | H 33 | 0.0200 0.0000 −0.0000 | 2.09 | 8.575 | 21 |
| 98 | H 33 | −0.0011 0.0200 0.0001 | 0.13 | 1.478 | 19 |
| 99 | H 33 | −0.0026 −0.0008 0.0198 | 1.20 | 1.436 | 23 |
| 100 | H 34 | 0.0200 0.0000 −0.0000 | 0.32 | 1.437 | 20 |
| 101 | H 34 | −0.0011 0.0200 0.0001 | 1.64 | 2.386 | 17 |
| 102 | H 34 | −0.0026 −0.0008 0.0198 | 2.14 | 8.465 | 16 |
| 103 | H 35 | 0.0200 0.0000 −0.0000 | 2.37 | 10.743 | 16 |
| 104 | H 35 | −0.0011 0.0200 0.0001 | 0.33 | 0.810 | 16 |
| 105 | H 35 | −0.0026 −0.0008 0.0198 | 0.23 | 1.517 | 17 |
| 106 | H 36 | 0.0200 0.0000 −0.0000 | 1.55 | 9.347 | 16 |
| 107 | H 36 | −0.0011 0.0200 0.0001 | 0.50 | 1.306 | 17 |
| 108 | H 36 | −0.0026 −0.0008 0.0198 | −0.59 | 1.526 | 16 |
| 109 | Zn 37 | 0.0200 0.0000 −0.0000 | 2.97 | 12.989 | 18 |
| 110 | Zn 37 | −0.0011 0.0200 0.0001 | −0.26 | 8.072 | 16 |
| 111 | Zn 37 | −0.0026 −0.0008 0.0198 | 2.56 | 7.154 | 16 |
| 112 | Zn 38 | 0.0200 0.0000 −0.0000 | 2.77 | 14.662 | 18 |
| 113 | Zn 38 | −0.0011 0.0200 0.0001 | 1.91 | 7.540 | 17 |
| 114 | Zn 38 | −0.0026 −0.0008 0.0198 | 0.85 | 5.389 | 16 |
| 115 | Zn 39 | 0.0200 0.0000 −0.0000 | 2.23 | 11.751 | 17 |
| 116 | Zn 39 | −0.0011 0.0200 0.0001 | 3.40 | 5.545 | 17 |
| 117 | Zn 39 | −0.0026 −0.0008 0.0198 | −0.77 | 6.305 | 16 |
| 118 | Zn 40 | 0.0200 0.0000 −0.0000 | 1.79 | 11.678 | 17 |
| 119 | Zn 40 | −0.0011 0.0200 0.0001 | 3.61 | 7.921 | 19 |
| 120 | Zn 40 | −0.0026 −0.0008 0.0198 | 0.59 | 7.897 | 17 |
| 121 | Zn 41 | 0.0200 0.0000 −0.0000 | 2.43 | 11.105 | 18 |
| 122 | Zn 41 | −0.0011 0.0200 0.0001 | −1.16 | 5.441 | 16 |
| 123 | Zn 41 | −0.0026 −0.0008 0.0198 | 3.10 | 6.292 | 16 |
| 124 | Zn 42 | 0.0200 0.0000 −0.0000 | 3.14 | 14.824 | 16 |
| 125 | Zn 42 | −0.0011 0.0200 0.0001 | 1.23 | 7.694 | 17 |
| 126 | Zn 42 | −0.0026 −0.0008 0.0198 | 1.54 | 6.720 | 16 |
| 127 | Zn 43 | 0.0200 0.0000 −0.0000 | 3.05 | 12.347 | 18 |
| 128 | Zn 43 | −0.0011 0.0200 0.0001 | −0.60 | 7.904 | 18 |
| 129 | Zn 43 | −0.0026 −0.0008 0.0198 | 2.81 | 7.939 | 18 |
| 130 | Zn 44 | 0.0200 0.0000 −0.0000 | 2.81 | 14.112 | 16 |
| 131 | Zn 44 | −0.0011 0.0200 0.0001 | 1.89 | 7.638 | 17 |
| 132 | Zn 44 | −0.0026 −0.0008 0.0198 | 0.84 | 5.267 | 16 |
| 133 | Zn 45 | 0.0200 0.0000 −0.0000 | 2.22 | 11.788 | 17 |
| 134 | Zn 45 | −0.0011 0.0200 0.0001 | 3.51 | 5.573 | 16 |
| 135 | Zn 45 | −0.0026 −0.0008 0.0198 | −0.75 | 5.432 | 16 |
| 136 | Zn 46 | 0.0200 0.0000 −0.0000 | 1.81 | 11.564 | 17 |
| 137 | Zn 46 | −0.0011 0.0200 0.0001 | 3.66 | 7.805 | 17 |
| 138 | Zn 46 | −0.0026 −0.0008 0.0198 | 0.41 | 7.563 | 18 |
| 139 | Zn 47 | 0.0200 0.0000 −0.0000 | 2.35 | 11.426 | 19 |
| 140 | Zn 47 | −0.0011 0.0200 0.0001 | −1.25 | 5.737 | 16 |
| 141 | Zn 47 | −0.0026 −0.0008 0.0198 | 3.17 | 5.926 | 16 |
| 142 | Zn 48 | 0.0200 0.0000 −0.0000 | 3.09 | 15.166 | 19 |
| 143 | Zn 48 | −0.0011 0.0200 0.0001 | 1.35 | 8.261 | 16 |
| 144 | Zn 48 | −0.0026 −0.0008 0.0198 | 1.24 | 5.195 | 18 |
| 145 | Rb 49 | 0.0200 0.0000 −0.0000 | 0.15 | 1.455 | 16 |
| 146 | Rb 49 | −0.0011 0.0200 0.0001 | 0.10 | 1.717 | 16 |
| 147 | Rb 49 | −0.0026 −0.0008 0.0198 | 0.52 | 1.654 | 16 |
| 148 | Rb 50 | 0.0200 0.0000 −0.0000 | 0.17 | 1.458 | 18 |
| 149 | Rb 50 | −0.0011 0.0200 0.0001 | 0.78 | 1.613 | 17 |
| 150 | Rb 50 | −0.0026 −0.0008 0.0198 | 0.15 | 2.429 | 18 |
| 151 | Rb 51 | 0.0200 0.0000 −0.0000 | 0.46 | 1.471 | 24 |
| 152 | Rb 51 | −0.0011 0.0200 0.0001 | 0.63 | 1.829 | 18 |
| 153 | Rb 51 | −0.0026 −0.0008 0.0198 | 0.16 | 1.667 | 15 |
| 154 | Rb 52 | 0.0200 0.0000 −0.0000 | 0.47 | 1.744 | 17 |
| 155 | Rb 52 | −0.0011 0.0200 0.0001 | −0.19 | 1.348 | 16 |
| 156 | Rb 52 | −0.0026 −0.0008 0.0198 | 0.74 | 2.212 | 19 |
| 157 | Cs 53 | 0.0200 0.0000 −0.0000 | 0.32 | 1.978 | 17 |
| 158 | Cs 53 | −0.0011 0.0200 0.0001 | −0.05 | 1.452 | 19 |
| 159 | Cs 53 | −0.0026 −0.0008 0.0198 | 0.48 | 1.553 | 16 |
| 160 | Cs 54 | 0.0200 0.0000 −0.0000 | 0.23 | 1.803 | 16 |
| 161 | Cs 54 | −0.0011 0.0200 0.0001 | 0.68 | 1.417 | 16 |
| 162 | Cs 54 | −0.0026 −0.0008 0.0198 | 0.12 | 2.325 | 16 |
| 163 | Cs 55 | 0.0200 0.0000 −0.0000 | 0.54 | 1.936 | 20 |
| 164 | Cs 55 | −0.0011 0.0200 0.0001 | 0.60 | 1.509 | 17 |
| 165 | Cs 55 | −0.0026 −0.0008 0.0198 | 0.08 | 1.646 | 18 |
| 166 | Cs 56 | 0.0200 0.0000 −0.0000 | 0.42 | 1.416 | 16 |
| 167 | Cs 56 | −0.0011 0.0200 0.0001 | −0.04 | 1.865 | 18 |
| 168 | Cs 56 | −0.0026 −0.0008 0.0198 | 0.85 | 2.569 | 16 |
| 169 | Au 57 | 0.0200 0.0000 −0.0000 | 0.13 | 5.218 | 16 |
| 170 | Au 57 | −0.0011 0.0200 0.0001 | 2.79 | 7.354 | 23 |
| 171 | Au 57 | −0.0026 −0.0008 0.0198 | 1.34 | 14.507 | 18 |
| 172 | Au 58 | 0.0200 0.0000 −0.0000 | 1.99 | 5.288 | 21 |
| 173 | Au 58 | −0.0011 0.0200 0.0001 | 0.14 | 7.180 | 16 |
| 174 | Au 58 | −0.0026 −0.0008 0.0198 | 4.32 | 13.787 | 18 |
| 175 | Au 59 | 0.0200 0.0000 −0.0000 | 0.69 | 5.137 | 16 |
| 176 | Au 59 | −0.0011 0.0200 0.0001 | 2.73 | 7.358 | 17 |
| 177 | Au 59 | −0.0026 −0.0008 0.0198 | 0.95 | 14.324 | 17 |
| 178 | Au 60 | 0.0200 0.0000 −0.0000 | 1.34 | 5.241 | 17 |
| 179 | Au 60 | −0.0011 0.0200 0.0001 | 0.07 | 7.519 | 16 |
| 180 | Au 60 | −0.0026 −0.0008 0.0198 | 4.86 | 14.384 | 17 |
| 181 | H 1 | −0.0200 −0.0000 0.0000 | 1.57 | 7.012 | 17 |
| 182 | H 1 | 0.0011 −0.0200 −0.0001 | 2.88 | 13.895 | 15 |
| 183 | H 1 | 0.0026 0.0008 −0.0198 | 3.04 | 15.574 | 17 |
| 184 | H 2 | −0.0200 −0.0000 0.0000 | 1.97 | 8.451 | 17 |
| 185 | H 2 | 0.0011 −0.0200 −0.0001 | 4.05 | 17.739 | 14 |
| 186 | H 2 | 0.0026 0.0008 −0.0198 | 1.76 | 10.390 | 17 |
| 187 | H 3 | −0.0200 −0.0000 0.0000 | 2.79 | 13.138 | 18 |
| 188 | H 3 | 0.0011 −0.0200 −0.0001 | 1.93 | 9.815 | 18 |
| 189 | H 3 | 0.0026 0.0008 −0.0198 | 3.03 | 15.198 | 20 |
| 190 | H 4 | −0.0200 −0.0000 0.0000 | 1.33 | 8.882 | 17 |
| 191 | H 4 | 0.0011 −0.0200 −0.0001 | 2.96 | 17.116 | 19 |
| 192 | H 4 | 0.0026 0.0008 −0.0198 | 2.46 | 10.290 | 18 |
| 193 | H 5 | −0.0200 −0.0000 0.0000 | 1.36 | 7.654 | 16 |
| 194 | H 5 | 0.0011 −0.0200 −0.0001 | 2.75 | 13.955 | 17 |
| 195 | H 5 | 0.0026 0.0008 −0.0198 | 3.16 | 15.561 | 18 |
| 196 | H 6 | −0.0200 −0.0000 0.0000 | 2.46 | 13.081 | 16 |
| 197 | H 6 | 0.0011 −0.0200 −0.0001 | 2.04 | 10.067 | 17 |
| 198 | H 6 | 0.0026 0.0008 −0.0198 | 2.98 | 15.054 | 14 |
| 199 | H 7 | −0.0200 −0.0000 0.0000 | 0.43 | 2.668 | 17 |
| 200 | H 7 | 0.0011 −0.0200 −0.0001 | −0.93 | 3.102 | 17 |
| 201 | H 7 | 0.0026 0.0008 −0.0198 | −0.80 | 5.596 | 18 |
| 202 | H 8 | −0.0200 −0.0000 0.0000 | 0.24 | 2.830 | 17 |
| 203 | H 8 | 0.0011 −0.0200 −0.0001 | 0.16 | 4.594 | 21 |
| 204 | H 8 | 0.0026 0.0008 −0.0198 | 0.16 | 4.382 | 14 |
| 205 | H 9 | −0.0200 −0.0000 0.0000 | 2.16 | 10.366 | 17 |
| 206 | H 9 | 0.0011 −0.0200 −0.0001 | −0.31 | 1.382 | 17 |
| 207 | H 9 | 0.0026 0.0008 −0.0198 | 0.33 | 1.230 | 17 |
| 208 | H 10 | −0.0200 −0.0000 0.0000 | 0.84 | 2.627 | 17 |
| 209 | H 10 | 0.0011 −0.0200 −0.0001 | 2.18 | 3.076 | 16 |
| 210 | H 10 | 0.0026 0.0008 −0.0198 | 2.95 | 5.319 | 18 |
| 211 | H 11 | −0.0200 −0.0000 0.0000 | 0.98 | 2.795 | 17 |
| 212 | H 11 | 0.0011 −0.0200 −0.0001 | 1.59 | 4.941 | 17 |
| 213 | H 11 | 0.0026 0.0008 −0.0198 | 1.42 | 4.114 | 19 |
| 214 | H 12 | −0.0200 −0.0000 0.0000 | 1.79 | 9.006 | 17 |
| 215 | H 12 | 0.0011 −0.0200 −0.0001 | 0.92 | 1.349 | 17 |
| 216 | H 12 | 0.0026 0.0008 −0.0198 | 0.26 | 1.239 | 20 |
| 217 | H 13 | −0.0200 −0.0000 0.0000 | 0.24 | 1.249 | 18 |
| 218 | H 13 | 0.0011 −0.0200 −0.0001 | 1.75 | 2.631 | 16 |
| 219 | H 13 | 0.0026 0.0008 −0.0198 | 2.12 | 8.200 | 16 |
| 220 | H 14 | −0.0200 −0.0000 0.0000 | 2.40 | 10.748 | 17 |
| 221 | H 14 | 0.0011 −0.0200 −0.0001 | 0.40 | 0.851 | 15 |
| 222 | H 14 | 0.0026 0.0008 −0.0198 | 0.19 | 1.577 | 16 |
| 223 | H 15 | −0.0200 −0.0000 0.0000 | 1.51 | 9.432 | 17 |
| 224 | H 15 | 0.0011 −0.0200 −0.0001 | 0.48 | 1.343 | 21 |
| 225 | H 15 | 0.0026 0.0008 −0.0198 | −0.67 | 1.562 | 20 |
| 226 | H 16 | −0.0200 −0.0000 0.0000 | 0.25 | 1.127 | 16 |
| 227 | H 16 | 0.0011 −0.0200 −0.0001 | −0.83 | 2.430 | 18 |
| 228 | H 16 | 0.0026 0.0008 −0.0198 | 0.96 | 7.695 | 18 |
| 229 | H 17 | −0.0200 −0.0000 0.0000 | 2.15 | 11.740 | 16 |
| 230 | H 17 | 0.0011 −0.0200 −0.0001 | 0.07 | 0.853 | 16 |
| 231 | H 17 | 0.0026 0.0008 −0.0198 | 0.43 | 1.724 | 14 |
| 232 | H 18 | −0.0200 −0.0000 0.0000 | 2.20 | 8.619 | 16 |
| 233 | H 18 | 0.0011 −0.0200 −0.0001 | 0.26 | 1.504 | 17 |
| 234 | H 18 | 0.0026 0.0008 −0.0198 | 1.22 | 1.493 | 19 |
| 235 | H 19 | −0.0200 −0.0000 0.0000 | 1.62 | 8.322 | 17 |
| 236 | H 19 | 0.0011 −0.0200 −0.0001 | 3.33 | 17.701 | 19 |
| 237 | H 19 | 0.0026 0.0008 −0.0198 | 2.17 | 10.410 | 16 |
| 238 | H 20 | −0.0200 −0.0000 0.0000 | 1.56 | 7.647 | 16 |
| 239 | H 20 | 0.0011 −0.0200 −0.0001 | 2.60 | 13.736 | 21 |
| 240 | H 20 | 0.0026 0.0008 −0.0198 | 3.06 | 15.060 | 17 |
| 241 | H 21 | −0.0200 −0.0000 0.0000 | 2.77 | 12.914 | 17 |
| 242 | H 21 | 0.0011 −0.0200 −0.0001 | 1.65 | 8.456 | 18 |
| 243 | H 21 | 0.0026 0.0008 −0.0198 | 3.32 | 16.904 | 16 |
| 244 | H 22 | −0.0200 −0.0000 0.0000 | 1.60 | 8.064 | 18 |
| 245 | H 22 | 0.0011 −0.0200 −0.0001 | 2.84 | 13.562 | 17 |
| 246 | H 22 | 0.0026 0.0008 −0.0198 | 3.07 | 15.647 | 22 |
| 247 | H 23 | −0.0200 −0.0000 0.0000 | 1.88 | 8.887 | 18 |
| 248 | H 23 | 0.0011 −0.0200 −0.0001 | 3.63 | 17.102 | 19 |
| 249 | H 23 | 0.0026 0.0008 −0.0198 | 1.83 | 9.854 | 16 |
| 250 | H 24 | −0.0200 −0.0000 0.0000 | 2.39 | 12.934 | 16 |
| 251 | H 24 | 0.0011 −0.0200 −0.0001 | 1.90 | 9.138 | 16 |
| 252 | H 24 | 0.0026 0.0008 −0.0198 | 3.33 | 16.173 | 18 |
| 253 | H 25 | −0.0200 −0.0000 0.0000 | 0.24 | 2.653 | 16 |
| 254 | H 25 | 0.0011 −0.0200 −0.0001 | −0.96 | 3.242 | 15 |
| 255 | H 25 | 0.0026 0.0008 −0.0198 | −0.88 | 5.534 | 16 |
| 256 | H 26 | −0.0200 −0.0000 0.0000 | 0.18 | 2.825 | 20 |
| 257 | H 26 | 0.0011 −0.0200 −0.0001 | 0.34 | 4.834 | 16 |
| 258 | H 26 | 0.0026 0.0008 −0.0198 | 0.34 | 4.296 | 18 |
| 259 | H 27 | −0.0200 −0.0000 0.0000 | 2.04 | 9.702 | 16 |
| 260 | H 27 | 0.0011 −0.0200 −0.0001 | −0.38 | 1.271 | 16 |
| 261 | H 27 | 0.0026 0.0008 −0.0198 | 0.27 | 1.166 | 18 |
| 262 | H 28 | −0.0200 −0.0000 0.0000 | 0.52 | 2.691 | 16 |
| 263 | H 28 | 0.0011 −0.0200 −0.0001 | 2.24 | 3.133 | 16 |
| 264 | H 28 | 0.0026 0.0008 −0.0198 | 3.06 | 5.207 | 22 |
| 265 | H 29 | −0.0200 −0.0000 0.0000 | 0.87 | 2.886 | 20 |
| 266 | H 29 | 0.0011 −0.0200 −0.0001 | 1.80 | 5.104 | 17 |
| 267 | H 29 | 0.0026 0.0008 −0.0198 | 1.38 | 4.054 | 16 |
| 268 | H 30 | −0.0200 −0.0000 0.0000 | 1.70 | 9.163 | 16 |
| 269 | H 30 | 0.0011 −0.0200 −0.0001 | 0.74 | 1.300 | 17 |
| 270 | H 30 | 0.0026 0.0008 −0.0198 | −0.02 | 1.250 | 17 |
| 271 | H 31 | −0.0200 −0.0000 0.0000 | 0.22 | 1.096 | 17 |
| 272 | H 31 | 0.0011 −0.0200 −0.0001 | 1.77 | 2.455 | 17 |
| 273 | H 31 | 0.0026 0.0008 −0.0198 | 2.38 | 8.832 | 19 |
| 274 | H 32 | −0.0200 −0.0000 0.0000 | 2.37 | 10.905 | 16 |
| 275 | H 32 | 0.0011 −0.0200 −0.0001 | 0.26 | 0.808 | 16 |
| 276 | H 32 | 0.0026 0.0008 −0.0198 | 0.26 | 1.644 | 19 |
| 277 | H 33 | −0.0200 −0.0000 0.0000 | 1.44 | 9.314 | 16 |
| 278 | H 33 | 0.0011 −0.0200 −0.0001 | 0.40 | 1.509 | 18 |
| 279 | H 33 | 0.0026 0.0008 −0.0198 | −0.64 | 1.417 | 20 |
| 280 | H 34 | −0.0200 −0.0000 0.0000 | 0.25 | 1.400 | 16 |
| 281 | H 34 | 0.0011 −0.0200 −0.0001 | −0.72 | 2.177 | 19 |
| 282 | H 34 | 0.0026 0.0008 −0.0198 | 1.10 | 7.764 | 18 |
| 283 | H 35 | −0.0200 −0.0000 0.0000 | 2.13 | 11.725 | 16 |
| 284 | H 35 | 0.0011 −0.0200 −0.0001 | 0.00 | 0.817 | 18 |
| 285 | H 35 | 0.0026 0.0008 −0.0198 | 0.39 | 1.558 | 17 |
| 286 | H 36 | −0.0200 −0.0000 0.0000 | 2.05 | 8.616 | 17 |
| 287 | H 36 | 0.0011 −0.0200 −0.0001 | 0.02 | 1.286 | 18 |
| 288 | H 36 | 0.0026 0.0008 −0.0198 | 1.21 | 1.571 | 16 |
| 289 | Zn 37 | −0.0200 −0.0000 0.0000 | 2.05 | 11.924 | 16 |
| 290 | Zn 37 | 0.0011 −0.0200 −0.0001 | 3.46 | 7.905 | 16 |
| 291 | Zn 37 | 0.0026 0.0008 −0.0198 | 0.43 | 8.066 | 16 |
| 292 | Zn 38 | −0.0200 −0.0000 0.0000 | 3.21 | 15.123 | 16 |
| 293 | Zn 38 | 0.0011 −0.0200 −0.0001 | 1.13 | 7.750 | 17 |
| 294 | Zn 38 | 0.0026 0.0008 −0.0198 | 1.59 | 6.545 | 16 |
| 295 | Zn 39 | −0.0200 −0.0000 0.0000 | 2.42 | 11.334 | 18 |
| 296 | Zn 39 | 0.0011 −0.0200 −0.0001 | −1.23 | 5.322 | 17 |
| 297 | Zn 39 | 0.0026 0.0008 −0.0198 | 3.12 | 5.921 | 17 |
| 298 | Zn 40 | −0.0200 −0.0000 0.0000 | 3.06 | 12.711 | 17 |
| 299 | Zn 40 | 0.0011 −0.0200 −0.0001 | −0.39 | 8.073 | 16 |
| 300 | Zn 40 | 0.0026 0.0008 −0.0198 | 2.56 | 7.371 | 16 |
| 301 | Zn 41 | −0.0200 −0.0000 0.0000 | 2.21 | 11.998 | 16 |
| 302 | Zn 41 | 0.0011 −0.0200 −0.0001 | 3.36 | 5.564 | 16 |
| 303 | Zn 41 | 0.0026 0.0008 −0.0198 | −0.81 | 5.563 | 18 |
| 304 | Zn 42 | −0.0200 −0.0000 0.0000 | 2.80 | 14.799 | 16 |
| 305 | Zn 42 | 0.0011 −0.0200 −0.0001 | 1.84 | 7.586 | 18 |
| 306 | Zn 42 | 0.0026 0.0008 −0.0198 | 0.83 | 5.321 | 16 |
| 307 | Zn 43 | −0.0200 −0.0000 0.0000 | 1.85 | 11.820 | 16 |
| 308 | Zn 43 | 0.0011 −0.0200 −0.0001 | 3.75 | 7.746 | 17 |
| 309 | Zn 43 | 0.0026 0.0008 −0.0198 | 0.45 | 7.642 | 17 |
| 310 | Zn 44 | −0.0200 −0.0000 0.0000 | 3.10 | 15.589 | 16 |
| 311 | Zn 44 | 0.0011 −0.0200 −0.0001 | 1.27 | 8.149 | 16 |
| 312 | Zn 44 | 0.0026 0.0008 −0.0198 | 1.46 | 6.396 | 16 |
| 313 | Zn 45 | −0.0200 −0.0000 0.0000 | 2.36 | 11.155 | 16 |
| 314 | Zn 45 | 0.0011 −0.0200 −0.0001 | −1.30 | 5.436 | 17 |
| 315 | Zn 45 | 0.0026 0.0008 −0.0198 | 3.14 | 6.601 | 16 |
| 316 | Zn 46 | −0.0200 −0.0000 0.0000 | 2.90 | 12.189 | 16 |
| 317 | Zn 46 | 0.0011 −0.0200 −0.0001 | −0.49 | 7.955 | 17 |
| 318 | Zn 46 | 0.0026 0.0008 −0.0198 | 2.86 | 8.320 | 17 |
| 319 | Zn 47 | −0.0200 −0.0000 0.0000 | 2.28 | 11.613 | 16 |
| 320 | Zn 47 | 0.0011 −0.0200 −0.0001 | 3.46 | 5.313 | 17 |
| 321 | Zn 47 | 0.0026 0.0008 −0.0198 | −0.48 | 7.046 | 16 |
| 322 | Zn 48 | −0.0200 −0.0000 0.0000 | 2.90 | 14.646 | 17 |
| 323 | Zn 48 | 0.0011 −0.0200 −0.0001 | 1.91 | 7.862 | 17 |
| 324 | Zn 48 | 0.0026 0.0008 −0.0198 | 0.93 | 5.952 | 16 |
| 325 | Rb 49 | −0.0200 −0.0000 0.0000 | 0.43 | 1.466 | 17 |
| 326 | Rb 49 | 0.0011 −0.0200 −0.0001 | 0.59 | 1.781 | 17 |
| 327 | Rb 49 | 0.0026 0.0008 −0.0198 | 0.12 | 1.631 | 18 |
| 328 | Rb 50 | −0.0200 −0.0000 0.0000 | 0.40 | 1.424 | 16 |
| 329 | Rb 50 | 0.0011 −0.0200 −0.0001 | −0.13 | 1.608 | 16 |
| 330 | Rb 50 | 0.0026 0.0008 −0.0198 | 0.77 | 2.427 | 17 |
| 331 | Rb 51 | −0.0200 −0.0000 0.0000 | 0.12 | 1.456 | 18 |
| 332 | Rb 51 | 0.0011 −0.0200 −0.0001 | 0.10 | 1.768 | 18 |
| 333 | Rb 51 | 0.0026 0.0008 −0.0198 | 0.49 | 1.592 | 17 |
| 334 | Rb 52 | −0.0200 −0.0000 0.0000 | 0.24 | 1.770 | 17 |
| 335 | Rb 52 | 0.0011 −0.0200 −0.0001 | 0.73 | 1.330 | 16 |
| 336 | Rb 52 | 0.0026 0.0008 −0.0198 | 0.14 | 2.160 | 18 |
| 337 | Cs 53 | −0.0200 −0.0000 0.0000 | 0.49 | 2.016 | 17 |
| 338 | Cs 53 | 0.0011 −0.0200 −0.0001 | 0.61 | 1.487 | 19 |
| 339 | Cs 53 | 0.0026 0.0008 −0.0198 | 0.16 | 1.641 | 16 |
| 340 | Cs 54 | −0.0200 −0.0000 0.0000 | 0.49 | 1.767 | 17 |
| 341 | Cs 54 | 0.0011 −0.0200 −0.0001 | −0.11 | 1.418 | 16 |
| 342 | Cs 54 | 0.0026 0.0008 −0.0198 | 0.81 | 2.370 | 18 |
| 343 | Cs 55 | −0.0200 −0.0000 0.0000 | 0.23 | 1.924 | 20 |
| 344 | Cs 55 | 0.0011 −0.0200 −0.0001 | 0.00 | 1.490 | 16 |
| 345 | Cs 55 | 0.0026 0.0008 −0.0198 | 0.58 | 1.630 | 19 |
| 346 | Cs 56 | −0.0200 −0.0000 0.0000 | 0.16 | 1.463 | 16 |
| 347 | Cs 56 | 0.0011 −0.0200 −0.0001 | 0.78 | 1.844 | 17 |
| 348 | Cs 56 | 0.0026 0.0008 −0.0198 | 0.20 | 2.677 | 17 |
| 349 | Au 57 | −0.0200 −0.0000 0.0000 | 1.97 | 5.237 | 16 |
| 350 | Au 57 | 0.0011 −0.0200 −0.0001 | 0.15 | 7.292 | 17 |
| 351 | Au 57 | 0.0026 0.0008 −0.0198 | 4.43 | 14.321 | 18 |
| 352 | Au 58 | −0.0200 −0.0000 0.0000 | 0.12 | 5.285 | 19 |
| 353 | Au 58 | 0.0011 −0.0200 −0.0001 | 2.74 | 7.236 | 18 |
| 354 | Au 58 | 0.0026 0.0008 −0.0198 | 1.23 | 13.972 | 17 |
| 355 | Au 59 | −0.0200 −0.0000 0.0000 | 1.37 | 5.134 | 19 |
| 356 | Au 59 | 0.0011 −0.0200 −0.0001 | 0.20 | 7.252 | 16 |
| 357 | Au 59 | 0.0026 0.0008 −0.0198 | 4.70 | 13.950 | 17 |
| 358 | Au 60 | −0.0200 −0.0000 0.0000 | 0.75 | 5.209 | 16 |
| 359 | Au 60 | 0.0011 −0.0200 −0.0001 | 2.95 | 7.540 | 16 |
| 360 | Au 60 | 0.0026 0.0008 −0.0198 | 0.96 | 14.665 | 17 |

## The run that the report quotes

```
DAV:   8    -0.598975183832E+03   -0.17725E-03   -0.21226E-03  3416   0.381E-01    0.905E-01
DAV:   9    -0.598975248264E+03   -0.64432E-04   -0.61964E-04  3520   0.124E-01    0.948E-01
DAV:  10    -0.598975269171E+03   -0.20908E-04   -0.21130E-04  3432   0.150E-01    0.145E+00
DAV:  11    -0.598975250925E+03    0.18246E-04   -0.20586E-04  2840   0.266E-01    0.664E-01
DAV:  12    -0.598975258225E+03   -0.73000E-05   -0.18393E-04  2992   0.225E-01    0.108E-01
DAV:  13    -0.598975265237E+03   -0.70112E-05   -0.73013E-05  3008   0.481E-02    0.110E-01
DAV:  14    -0.598975265185E+03    0.51296E-07   -0.10822E-05  1776   0.304E-02
   1 F= -.59897527E+03 E0= -.59897527E+03  d E =-.140205E-12
```

```
  FREE ENERGIE OF THE ION-ELECTRON SYSTEM (eV)
  ---------------------------------------------------
  free  energy   TOTEN  =      -598.97526519 eV

  energy  without entropy=     -598.97526519  energy(sigma->0) =     -598.97526519
 POSITION                                       TOTAL-FORCE (eV/Angst)
 -----------------------------------------------------------------------------------
      3.65085      2.69212     11.82013         0.007082      0.004568     -0.003127
      4.62138      4.56910     13.68367         0.264215      0.396926     -0.242746
      3.81669     -0.32769     12.69109         0.008323     -0.001874      0.001276
      4.24937      4.03309     14.02299        -0.273344     -0.393388      0.245562
      3.31065      2.19276     12.26705        -0.007418     -0.003378      0.002085
      3.84897      7.09122     12.25845        -0.007288      0.001453     -0.001887
     -1.01710      6.19877     11.72642        -0.004853     -0.076560     -0.096403
     -0.92835      3.57732     11.13909        -0.016485     -0.041573     -0.034597
      1.37387      6.99720     10.64565         0.008264     -0.029014      0.004230
      1.64639      0.07541     13.85693         0.015021      0.077445      0.095803
      1.59345      2.69748     14.43130         0.020605      0.034162      0.029702
     -1.13739      7.09860     15.10889        -0.004208      0.032272      0.001973
     -0.49626      0.83115     10.38109        -0.001537      0.065076      0.027968
      3.77042      4.92768     10.68384         0.008917      0.011257     -0.003821
      1.47098      3.48323     10.01491        -0.015013      0.010326     -0.050441
      1.14683      5.45047     15.18553         0.001737     -0.069119     -0.032842
      3.99718      1.33889     14.78757        -0.006570     -0.006169      0.002899
     -0.71323      2.87499     15.73113         0.020019     -0.000876      0.049288
      1.32645      2.63917      2.62233        -0.003127     -0.009485      0.004354
      2.36291      4.48666      4.52159         0.001021     -0.007267      0.001962
      1.46064      7.22639      4.69542         0.009499     -0.002428     -0.000833
      2.01017      3.99253      4.96411        -0.000012      0.005998     -0.002002
      0.95533      2.08056      2.95992         0.005518      0.009599     -0.006055
      1.91981      6.88028      4.21181        -0.010026      0.003538      0.002677
      3.74455      6.61557      2.66897        -0.013999     -0.079807     -0.100263
      3.78738      3.99135      2.08882        -0.019661     -0.035068     -0.025287
      6.08061      7.47014      1.52644         0.009370     -0.031375      0.002013
     -0.21388      0.40921      5.18188        -0.000578      0.079450      0.099372
     -0.32309      3.03124      5.77941         0.015129      0.042449      0.027827
      4.06593      7.27517      6.14108        -0.010260      0.022973     -0.013859
      4.16405      1.22484      1.33766        -0.001077      0.067344      0.035583
      1.40210      5.38333      1.71865         0.005454      0.005280     -0.001849
      6.10649      3.80081      0.82039        -0.017266      0.004087     -0.048293
     -0.66140      5.78478      6.54325         0.000222     -0.061435     -0.025928
      2.04478      1.67211      6.26412        -0.006332     -0.008543      0.002575
      4.34812      3.15765      6.87225         0.012674     -0.011451      0.046459
     -0.19912      6.95500     10.40832        -0.013225      0.094629     -0.053968
      5.34191      5.00779     10.62575         0.003718     -0.019660      0.016508
     -0.06974      3.40330      9.57642         0.011783     -0.117450      0.097650
      0.45744      7.13053     15.25917         0.021599     -0.100305      0.049175
      0.86291      2.89402     16.06100        -0.015758      0.114320     -0.092414
      2.42726      1.27821     14.88669        -0.002233      0.015875     -0.014720
      4.50048      7.35699      1.29140        -0.022148      0.110320     -0.055641
      2.97182      5.41179      1.64335        -0.005090     -0.017748      0.013267
      4.53543      3.80159      0.46447         0.010975     -0.121619      0.089795
      5.60474      7.43768      6.51393         0.020983     -0.104326      0.056435
      5.88482      3.20598      7.33001        -0.008451      0.121234     -0.093024
      0.47200      1.61318      6.27123         0.004682      0.017583     -0.012614
     -2.18034      5.02106     16.81392         0.006520      0.013740     -0.009186
      1.67906      4.91909     12.48547         0.007014     -0.022704      0.015610
     -1.82179      0.97466     17.46454        -0.008257     -0.014617      0.007129
     -0.88968      1.46888     13.14245        -0.006646      0.022824     -0.014786
      2.57251      5.30388      7.82169         0.004643      0.016046     -0.006943
     -0.73985      5.19997      3.62134         0.006693     -0.019778      0.018288
      3.23301      1.31785      9.07069        -0.007921     -0.015575      0.011481
      4.10429      1.72218      4.22124        -0.006347      0.020665     -0.016665
      1.69162      0.64005     17.30909         0.042599     -0.071701      0.087437
      1.36790      5.35339     16.91080        -0.045355      0.065530     -0.085586
     -0.44123      0.95099      8.63621         0.018311     -0.066669      0.098568
     -0.82820      5.64636      8.27507        -0.012107      0.073993     -0.099170
 -----------------------------------------------------------------------------------
    total drift:                               -0.010838     -0.003235     -0.021863
```

## Frequencies at the wave vectors that the supercell holds, in THz

Further known sources of error: the phonons' missing dipole–dipole term; the mesh of k-points or wave vectors.
